# A shear to the peak of the stress for F1-1: Ba12Zr2Ti2Si3Ge3Pb2O36

Its self-consistent runs, the preliminary ones and those for corrections included. Energies and band edges depend on the cutoff and k-points, and different programs and functionals share no zero. A gap that is reported also takes in k-points off these meshes
| Program | Functional | Cutoff (eV) | Cell | Å³/atom | k-points | Energy (eV) | Band edges on its mesh (eV) | Pressure (GPa) | Largest force (eV/Å) |
| --- | --- | --- | --- | --- | --- | --- | --- | --- | --- |
| Our DFT code | r2scan+rvv10 | 500 | Ba12Pb2Zr2Ti2Ge3Si3O36 | 14.357 | 10 | −144137.15559 | 8.4543 11.1755 | 0.004 | 0.0087 |
| Our DFT code | r2scan+rvv10 | 500 | Ba12Pb2Zr2Ti2Ge3Si3O36 | 14.357 | 36 | −144137.15579 | 8.4524 11.1755 | 0.004 | 0.0087 |
| Our DFT code | r2scan+rvv10 | 500 | Ba12Pb2Zr2Ti2Ge3Si3O36 | 14.357 | 14 | −144137.13788 | 8.4606 11.1786 | 0.023 | 0.0013 |
| Our DFT code | r2scan+rvv10 | 500 | Ba12Pb2Zr2Ti2Ge3Si3O36 | 14.500 | 14 | −144137.09448 | 8.3353 10.9733 | −0.834 | 0.0003 |
| Our DFT code | r2scan+rvv10 | 500 | Ba12Pb2Zr2Ti2Ge3Si3O36 | 14.500 | 14 | −144137.08563 | 8.3311 10.9661 | −1.004 | 0.0006 |
| Our DFT code | r2scan+rvv10 | 500 | Ba12Pb2Zr2Ti2Ge3Si3O36 | 14.500 | 14 | −144137.09744 | 8.3081 10.9675 | −0.814 | 0.0017 |
| Our DFT code | r2scan+rvv10 | 500 | Ba12Pb2Zr2Ti2Ge3Si3O36 | 14.357 | 14 | −144137.12384 | 8.4459 11.1622 | 0.054 | 0.0013 |
| Our DFT code | r2scan+rvv10 | 500 | Ba12Pb2Zr2Ti2Ge3Si3O36 | 14.357 | 14 | −144137.12696 | 8.4599 11.1800 | 0.045 | 0.0019 |
| Our DFT code | r2scan+rvv10 | 500 | Ba12Pb2Zr2Ti2Ge3Si3O36 | 14.361 | 14 | −144137.13825 | 8.4551 11.1718 | −0.000 | 0.0017 |
| Our DFT code | r2scan+rvv10 | 500 | Ba12Pb2Zr2Ti2Ge3Si3O36 | 14.374 | 14 | −144136.87315 | 8.4621 11.1378 | 0.178 | 0.0006 |
| Our DFT code | r2scan+rvv10 | 500 | Ba12Pb2Zr2Ti2Ge3Si3O36 | 14.404 | 14 | −144136.87628 | 8.4376 11.0983 | −0.004 | 0.0023 |
| Our DFT code | r2scan+rvv10 | 500 | Ba12Pb2Zr2Ti2Ge3Si3O36 | 14.462 | 14 | −144136.03829 | 8.4056 10.9835 | 0.322 | 0.0014 |
| Our DFT code | r2scan+rvv10 | 500 | Ba12Pb2Zr2Ti2Ge3Si3O36 | 14.516 | 14 | −144136.04912 | 8.3513 10.9109 | 0.035 | 0.0014 |
| Our DFT code | r2scan+rvv10 | 500 | Ba12Pb2Zr2Ti2Ge3Si3O36 | 14.523 | 14 | −144136.04946 | 8.3430 10.9000 | −0.001 | 0.0007 |
| Our DFT code | r2scan+rvv10 | 500 | Ba12Pb2Zr2Ti2Ge3Si3O36 | 14.643 | 14 | −144134.87151 | 8.1904 10.6729 | 0.694 | 0.0063 |
| Our DFT code | r2scan+rvv10 | 500 | Ba12Pb2Zr2Ti2Ge3Si3O36 | 14.782 | 14 | −144134.97296 | 8.0189 10.4771 | 0.190 | 0.0062 |
| Our DFT code | r2scan+rvv10 | 500 | Ba12Pb2Zr2Ti2Ge3Si3O36 | 14.847 | 14 | −144134.99432 | 7.9436 10.3873 | −0.025 | 0.0089 |
| Our DFT code | r2scan+rvv10 | 500 | Ba12Pb2Zr2Ti2Ge3Si3O36 | 14.842 | 14 | −144134.99496 | 7.9489 10.3949 | −0.002 | 0.0110 |
| Our DFT code | r2scan+rvv10 | 500 | Ba12Pb2Zr2Ti2Ge3Si3O36 | 15.158 | 14 | −144133.76695 | 7.6803 9.8094 | −0.573 | 0.0043 |
| Our DFT code | r2scan+rvv10 | 500 | Ba12Pb2Zr2Ti2Ge3Si3O36 | 15.030 | 14 | −144133.79521 | 7.7926 9.9934 | 0.008 | 0.0089 |
| Our DFT code | r2scan+rvv10 | 500 | Ba12Pb2Zr2Ti2Ge3Si3O36 | 15.027 | 14 | −144133.78996 | 7.7940 10.0003 | 0.014 | 0.0072 |
| Our DFT code | r2scan+rvv10 | 500 | Ba12Pb2Zr2Ti2Ge3Si3O36 | 15.211 | 14 | −144132.31122 | 7.6990 9.5657 | −0.098 | 0.0068 |
| Our DFT code | r2scan+rvv10 | 500 | Ba12Pb2Zr2Ti2Ge3Si3O36 | 15.187 | 14 | −144132.28977 | 7.7138 9.6008 | 0.016 | 0.0081 |
| Our DFT code | r2scan+rvv10 | 500 | Ba12Pb2Zr2Ti2Ge3Si3O36 | 15.346 | 14 | −144130.92734 | 7.8249 9.1707 | 2.297 | 0.0049 |
| Our DFT code | r2scan+rvv10 | 500 | Ba12Pb2Zr2Ti2Ge3Si3O36 | 15.736 | 14 | −144131.53277 | 7.4462 8.8197 | 0.980 | 0.0064 |
| Our DFT code | r2scan+rvv10 | 500 | Ba12Pb2Zr2Ti2Ge3Si3O36 | 16.030 | 14 | −144131.69105 | 7.1773 8.6053 | −0.139 | 0.0091 |
| Our DFT code | r2scan+rvv10 | 500 | Ba12Pb2Zr2Ti2Ge3Si3O36 | 15.997 | 14 | −144131.69339 | 7.2091 8.6352 | 0.001 | 0.0067 |
| Our DFT code | r2scan+rvv10 | 500 | Ba12Pb2Zr2Ti2Ge3Si3O36 | 15.107 | 14 | −144133.07435 | 7.7556 9.8023 | 0.022 | 0.0087 |
| Our DFT code | r2scan+rvv10 | 500 | Ba12Pb2Zr2Ti2Ge3Si3O36 | 15.267 | 14 | −144131.44379 | 7.6756 9.3698 | 0.138 | 0.0107 |
| Our DFT code | r2scan+rvv10 | 500 | Ba12Pb2Zr2Ti2Ge3Si3O36 | 15.283 | 14 | −144131.43667 | 7.6625 9.3497 | 0.222 | 0.0061 |
| Our DFT code | r2scan+rvv10 | 500 | Ba12Pb2Zr2Ti2Ge3Si3O36 | 15.397 | 14 | −144131.39043 | 7.5712 9.2833 | −0.068 | 0.0110 |
| Our DFT code | r2scan+rvv10 | 500 | Ba12Pb2Zr2Ti2Ge3Si3O36 | 15.341 | 14 | −144131.44365 | 7.6192 9.2918 | 0.048 | 0.0073 |
| Our DFT code | r2scan+rvv10 | 500 | Ba12Pb2Zr2Ti2Ge3Si3O36 | 15.349 | 14 | −144131.44635 | 7.6141 9.2851 | 0.004 | 0.0098 |
| Our DFT code | r2scan+rvv10 | 500 | Ba12Pb2Zr2Ti2Ge3Si3O36 | 15.147 | 14 | −144132.69051 | 7.7361 9.7028 | 0.019 | 0.0096 |
